# Thermal expansion and heat capacity: Cs6KTlZn6Au4Cl24, polymorph S15

The nominal charges in Cs6KTlZn6Au4Cl24 are Cs +1, K +1, Tl +1, Zn +2, Au +1 and Cl -1.

Thermal expansion and heat capacity of polymorph S15, from harmonic phonons in the learned potential
| At 300 K | Value | Error bar | The bar covers |
| --- | --- | --- | --- |
| Volume expansion, first order (10⁻⁶/K) | 120.1 | ±20.5 | supercell, mesh and strain; the two theories; the potential against DFT |
| Volume expansion, quasi-harmonic over volume (10⁻⁶/K) | 139.5 | ±26.8 | the two theories; the fit's range; the potential against DFT |
| Grüneisen parameter, αBV/Cv | 1.28 | ±0.22 | supercell, mesh and strain; the two theories; the potential against DFT |
| Cp (J/(K mol of atoms)) | 24.89 | ±0.42 | supercell, mesh and strain; the expansion's bar |
| Vibrational entropy (J/(K mol of atoms)) | 44.98 | ±0.49 | supercell, mesh and strain; the potential against DFT |
| Static bulk modulus (GPa) | 14.2 | ±0.6 | supercell, mesh and strain; the potential against DFT |
| Bulk modulus, quasi-harmonic over volume (GPa) | 11.2 | ±1.2 | the fit's range; the potential against DFT |
| Cp (J/(g K)) | 0.340 | ±0.006 | supercell, mesh and strain; the expansion's bar |
| Debye temperature of the hot limit, from the mean square frequency (K) | 312 | not calculated | nothing |

Linear expansion of S15 at 300 K, to first order (10⁻⁶/K)
| Run | Along a | Along b | Along c | Least principal value | Middle | Greatest |
| --- | --- | --- | --- | --- | --- | --- |
| Main | 52.6 | 21.6 | 52.2 | 12.4 | 47.8 | 59.9 |
| Repeated with other settings | 49.0 | 30.3 | 41.5 | 24.4 | 41.6 | 49.5 |

Against temperature
| T (K) | Volume expansion, first order (10⁻⁶/K) | Volume expansion, quasi-harmonic over volume (10⁻⁶/K) | Cp, first order (J/(g K)) | Bulk modulus, quasi-harmonic over volume (GPa) |
| --- | --- | --- | --- | --- |
| 100 | 106.8 | 107.0 | 0.254 | 13.2 |
| 200 | 117.5 | 126.4 | 0.317 | 12.2 |
| 300 | 120.1 | 139.5 | 0.340 | 11.2 |
| 400 | 121.1 | none | 0.353 | none |

Sources of the error bar on the first-order volume expansion of S15, added in quadrature
| Source | Arithmetic | Change (10⁻⁶/K) |
| --- | --- | --- |
| supercell, mesh and strain | 115.54 − 120.14 | −4.60 |
| the two theories | 139.54 − 120.14 | 19.40 |
| the potential against DFT | 120.14 × (1.04²/1.04 − 1) | 4.81 |

Limits and warnings
No bar covers anharmonicity beyond the quasi-harmonic level or the functional's error. The test against DFT enters only as overall ratios of the forces in a fixed cell, and strains nothing, so the potential's error can be far over these bars, most of all in the bulk modulus.
In S15 41% of the rms force at 300 K isn't harmonic, so its values at that temperature and above are rough.
No separate long-range electric term is added to the phonons, so the splitting of longitudinal from transverse optical modes is missing at Γ and rough near it.
Values above room temperature assume that the phase survives.

Wall time and hardware
The relaxation and the phonons at rest, under strain and at each volume, with their tests, in the learned potential, for S15 (42 atoms in the cell): 14 s on one H100 and 20 CPU cores, both shared with up to five other calculations.
